# Tests for magnetic moments: KRbTlV3Cl9

The nominal charges in KRbTlV3Cl9 are K +1, Rb +1, Tl +1, V +2 and Cl -1.

Our DFT code, spin-polarised r²SCAN+U with U in eV of V 3.74, polymorph F1 (a loose stand-in), seeded moments: free atoms (some lines and columns)
Crystal: 30 atoms, lattice volume = 748.743 Å³
Starting moments: Σ|m| = 18 μB on 6 of 30 sites
SCF iter   1: F=-69459.097038 eV  dr2=1.92e2  M=18.129 μB ∫|m|=27.229 μB
SCF iter   2: F=-69597.999476 eV  dr2=1.62e1  M=18.000 μB ∫|m|=21.765 μB
SCF iter   7: F=-69610.748123 eV  dr2=5.13e-2  M=18.000 μB ∫|m|=18.633 μB
SCF iter  12: F=-69610.761733 eV  dr2=1.83e-5  M=18.000 μB ∫|m|=18.625 μB
SCF converged after 12 iterations
Magnetization: 18.0000 μB (142.0000 up, 124.0000 down)
Absolute magnetization: 18.5929 μB (∫|ρ↑−ρ↓|, with the PAW one-centre terms)
E sigma→0 (E₀):  -69610.761733 eV

Our DFT code, spin-polarised r²SCAN+U with U in eV of V 3.74, polymorph F1 (a loose stand-in), seeded moments: nominal charges (some lines and columns)
Crystal: 30 atoms, lattice volume = 748.743 Å³
Starting moments: Σ|m| = 17.1 μB on 6 of 30 sites
SCF iter   1: dr2=1.19e2  M=18.000 μB ∫|m|=21.554 μB
SCF iter   2: dr2=9.89e0  M=18.000 μB ∫|m|=19.223 μB
SCF iter   9: dr2=7.42e-4  M=18.000 μB ∫|m|=18.579 μB
SCF iter  17: F=-69610.761736 eV  dr2=3.57e-6  M=18.000 μB ∫|m|=18.626 μB
SCF converged after 17 iterations
Magnetization: 18.0000 μB (142.0000 up, 124.0000 down)
Absolute magnetization: 18.5935 μB (∫|ρ↑−ρ↓|, with the PAW one-centre terms)
E sigma→0 (E₀):  -69610.761736 eV

Our DFT code, spin-polarised r²SCAN+U with U in eV of V 3.74, polymorph F1 (a loose stand-in), seeded moments: last state (some lines and columns)
Crystal: 30 atoms, lattice volume = 748.743 Å³
Starting moments: Σ|m| = 17.7 μB on 6 of 30 sites
SCF iter   1: dr2=1.36e2  M=18.000 μB ∫|m|=22.362 μB
SCF iter   2: dr2=9.31e0  M=18.000 μB ∫|m|=19.452 μB
SCF iter   7: dr2=3.93e-3  M=18.000 μB ∫|m|=18.708 μB
SCF iter  13: F=-69610.761740 eV  dr2=6.85e-6  M=18.000 μB ∫|m|=18.626 μB
SCF converged after 13 iterations
Magnetization: 18.0000 μB (142.0000 up, 124.0000 down)
Absolute magnetization: 18.5930 μB (∫|ρ↑−ρ↓|, with the PAW one-centre terms)
E sigma→0 (E₀):  -69610.761740 eV

Our DFT code, spin-polarised r²SCAN+U with U in eV of V 3.74, polymorph F2 (a loose stand-in), seeded moments: free atoms (some lines and columns)
Crystal: 60 atoms, lattice volume = 1497.352 Å³
Starting moments: Σ|m| = 36 μB on 12 of 60 sites
SCF iter   1: F=-138931.907721 eV  dr2=3.69e2  M=36.000 μB ∫|m|=54.197 μB
SCF iter   2: F=-139207.601321 eV  dr2=1.77e1  M=36.000 μB ∫|m|=42.260 μB
SCF iter   7: F=-139221.460273 eV  dr2=1.08e-1  M=36.000 μB ∫|m|=37.223 μB
SCF iter  12: F=-139221.487312 eV  dr2=5.96e-5  M=36.000 μB ∫|m|=37.237 μB
SCF converged after 12 iterations
Magnetization: 36.0000 μB (284.0000 up, 248.0000 down)
Absolute magnetization: 37.1736 μB (∫|ρ↑−ρ↓|, with the PAW one-centre terms)
E sigma→0 (E₀):  -139221.487312 eV

Our DFT code, spin-polarised r²SCAN+U with U in eV of V 3.74, polymorph F2 (a loose stand-in), seeded moments: nominal charges (some lines and columns)
Crystal: 60 atoms, lattice volume = 1497.352 Å³
Starting moments: Σ|m| = 34.2 μB on 12 of 60 sites
SCF iter   1: dr2=2.37e2  M=36.000 μB ∫|m|=43.001 μB
SCF iter   2: dr2=1.96e1  M=36.000 μB ∫|m|=38.400 μB
SCF iter   9: dr2=1.44e-3  M=36.000 μB ∫|m|=37.145 μB
SCF iter  17: F=-139221.487327 eV  dr2=6.71e-6  M=36.000 μB ∫|m|=37.238 μB
SCF converged after 17 iterations
Magnetization: 36.0000 μB (284.0000 up, 248.0000 down)
Absolute magnetization: 37.1743 μB (∫|ρ↑−ρ↓|, with the PAW one-centre terms)
E sigma→0 (E₀):  -139221.487327 eV

Our DFT code, spin-polarised r²SCAN+U with U in eV of V 3.74, polymorph F2 (a loose stand-in), seeded moments: last state (some lines and columns)
Crystal: 60 atoms, lattice volume = 1497.352 Å³
Starting moments: Σ|m| = 35.4 μB on 12 of 60 sites
SCF iter   1: dr2=2.71e2  M=36.000 μB ∫|m|=44.601 μB
SCF iter   2: dr2=1.85e1  M=36.000 μB ∫|m|=38.858 μB
SCF iter   8: dr2=2.91e-3  M=36.000 μB ∫|m|=37.332 μB
SCF iter  14: F=-139221.487338 eV  dr2=1.95e-6  M=36.000 μB ∫|m|=37.235 μB
SCF converged after 14 iterations
Magnetization: 36.0000 μB (284.0000 up, 248.0000 down)
Absolute magnetization: 37.1718 μB (∫|ρ↑−ρ↓|, with the PAW one-centre terms)
E sigma→0 (E₀):  -139221.487338 eV

Our DFT code, spin-polarised r²SCAN+U with U in eV of V 3.74, polymorph F3 (state F3-1), seeded moments: free atoms (some lines and columns)
Crystal: 30 atoms, lattice volume = 748.505 Å³
Starting moments: Σ|m| = 18 μB on 6 of 30 sites
SCF iter   1: F=-69466.703035 eV  dr2=1.84e2  M=18.000 μB ∫|m|=27.118 μB
SCF iter   2: F=-69603.822530 eV  dr2=8.80e0  M=18.000 μB ∫|m|=21.146 μB
SCF iter   7: F=-69610.767680 eV  dr2=5.29e-2  M=18.000 μB ∫|m|=18.621 μB
SCF iter  12: F=-69610.780958 eV  dr2=2.67e-5  M=18.000 μB ∫|m|=18.625 μB
SCF converged after 12 iterations
Magnetization: 18.0000 μB (142.0000 up, 124.0000 down)
Absolute magnetization: 18.5937 μB (∫|ρ↑−ρ↓|, with the PAW one-centre terms)
E sigma→0 (E₀):  -69610.780958 eV

Our DFT code, spin-polarised r²SCAN+U with U in eV of V 3.74, polymorph F3 (state F3-1), seeded moments: nominal charges (some lines and columns)
Crystal: 30 atoms, lattice volume = 748.505 Å³
Starting moments: Σ|m| = 17.1 μB on 6 of 30 sites
SCF iter   1: dr2=1.18e2  M=18.000 μB ∫|m|=21.526 μB
SCF iter   2: dr2=9.84e0  M=18.000 μB ∫|m|=19.219 μB
SCF iter   9: dr2=6.70e-4  M=18.000 μB ∫|m|=18.579 μB
SCF iter  17: F=-69610.780962 eV  dr2=3.57e-6  M=18.000 μB ∫|m|=18.626 μB
SCF converged after 17 iterations
Magnetization: 18.0000 μB (142.0000 up, 124.0000 down)
Absolute magnetization: 18.5941 μB (∫|ρ↑−ρ↓|, with the PAW one-centre terms)
E sigma→0 (E₀):  -69610.780962 eV

Our DFT code, spin-polarised r²SCAN+U with U in eV of V 3.74, polymorph F3 (state F3-1), seeded moments: last state (some lines and columns)
Crystal: 30 atoms, lattice volume = 748.505 Å³
Starting moments: Σ|m| = 17.7 μB on 6 of 30 sites
SCF iter   1: dr2=1.34e2  M=18.000 μB ∫|m|=22.327 μB
SCF iter   2: dr2=9.26e0  M=18.000 μB ∫|m|=19.449 μB
SCF iter   7: dr2=4.37e-3  M=18.000 μB ∫|m|=18.708 μB
SCF iter  13: F=-69610.780966 eV  dr2=6.55e-6  M=18.000 μB ∫|m|=18.625 μB
SCF converged after 13 iterations
Magnetization: 18.0000 μB (142.0000 up, 124.0000 down)
Absolute magnetization: 18.5938 μB (∫|ρ↑−ρ↓|, with the PAW one-centre terms)
E sigma→0 (E₀):  -69610.780966 eV

Our DFT code, spin-polarised r²SCAN+U with U in eV of V 3.74, polymorph S1264, seeded moments: free atoms (some lines and columns)
Crystal: 30 atoms, lattice volume = 747.678 Å³
Starting moments: Σ|m| = 18 μB on 6 of 30 sites
SCF iter   1: F=-69464.916716 eV  dr2=1.86e2  M=18.000 μB ∫|m|=27.098 μB
SCF iter   2: F=-69603.766758 eV  dr2=8.83e0  M=18.000 μB ∫|m|=21.128 μB
SCF iter   7: F=-69610.709630 eV  dr2=5.32e-2  M=18.000 μB ∫|m|=18.605 μB
SCF iter  12: F=-69610.722972 eV  dr2=2.71e-5  M=18.000 μB ∫|m|=18.611 μB
SCF converged after 12 iterations
Magnetization: 18.0000 μB (142.0000 up, 124.0000 down)
Absolute magnetization: 18.5798 μB (∫|ρ↑−ρ↓|, with the PAW one-centre terms)
E sigma→0 (E₀):  -69610.722972 eV

Our DFT code, spin-polarised r²SCAN+U with U in eV of V 3.74, polymorph S1264, seeded moments: nominal charges (some lines and columns)
Crystal: 30 atoms, lattice volume = 747.678 Å³
Starting moments: Σ|m| = 17.1 μB on 6 of 30 sites
SCF iter   1: dr2=1.20e2  M=18.000 μB ∫|m|=21.499 μB
SCF iter   2: dr2=9.81e0  M=18.000 μB ∫|m|=19.195 μB
SCF iter   9: dr2=6.76e-4  M=18.000 μB ∫|m|=18.565 μB
SCF iter  17: F=-69610.722973 eV  dr2=3.22e-6  M=18.000 μB ∫|m|=18.611 μB
SCF converged after 17 iterations
Magnetization: 18.0000 μB (142.0000 up, 124.0000 down)
Absolute magnetization: 18.5802 μB (∫|ρ↑−ρ↓|, with the PAW one-centre terms)
E sigma→0 (E₀):  -69610.722973 eV

Our DFT code, spin-polarised r²SCAN+U with U in eV of V 3.74, polymorph S1264, seeded moments: last state (some lines and columns)
Crystal: 30 atoms, lattice volume = 747.678 Å³
Starting moments: Σ|m| = 17.7 μB on 6 of 30 sites
SCF iter   1: dr2=1.37e2  M=18.000 μB ∫|m|=22.297 μB
SCF iter   2: dr2=9.26e0  M=18.000 μB ∫|m|=19.423 μB
SCF iter   7: dr2=4.05e-3  M=18.000 μB ∫|m|=18.693 μB
SCF iter  13: F=-69610.722980 eV  dr2=7.45e-6  M=18.000 μB ∫|m|=18.611 μB
SCF converged after 13 iterations
Magnetization: 18.0000 μB (142.0000 up, 124.0000 down)
Absolute magnetization: 18.5799 μB (∫|ρ↑−ρ↓|, with the PAW one-centre terms)
E sigma→0 (E₀):  -69610.722980 eV

Our DFT code, spin-polarised r²SCAN+U with U in eV of V 3.7, polymorph S1339 (state S1340), seeded moments: free atoms (some lines and columns)
Crystal: 30 atoms, lattice volume = 740.732 Å³
Starting moments: Σ|m| = 18 μB on 6 of 30 sites
SCF iter   1: F=-69487.980353 eV  dr2=1.57e2  M=18.000 μB ∫|m|=26.903 μB
SCF iter   2: F=-69604.171663 eV  dr2=8.44e0  M=18.000 μB ∫|m|=20.972 μB
SCF iter   9: F=-69610.768890 eV  dr2=2.15e-3  M=18.000 μB ∫|m|=18.598 μB
SCF iter  16: F=-69610.771220 eV  dr2=3.41e-6  M=18.000 μB ∫|m|=18.605 μB
SCF converged after 16 iterations
Magnetization: 18.0000 μB (142.0000 up, 124.0000 down)
Absolute magnetization: 18.5740 μB (∫|ρ↑−ρ↓|, with the PAW one-centre terms)
E sigma→0 (E₀):  -69610.771220 eV

Our DFT code, spin-polarised r²SCAN+U with U in eV of V 3.7, polymorph S1339 (state S1340), seeded moments: nominal charges (some lines and columns)
Crystal: 30 atoms, lattice volume = 740.732 Å³
Starting moments: Σ|m| = 17.1 μB on 6 of 30 sites
SCF iter   1: dr2=9.46e1  M=18.000 μB ∫|m|=21.138 μB
SCF iter   2: dr2=9.99e0  M=18.000 μB ∫|m|=19.199 μB
SCF iter  11: F=-69610.754638 eV  dr2=2.60e-3  M=18.000 μB ∫|m|=18.565 μB
SCF iter  20: F=-69610.771221 eV  dr2=1.88e-6  M=18.000 μB ∫|m|=18.605 μB
SCF converged after 20 iterations
Magnetization: 18.0000 μB (142.0000 up, 124.0000 down)
Absolute magnetization: 18.5740 μB (∫|ρ↑−ρ↓|, with the PAW one-centre terms)
E sigma→0 (E₀):  -69610.771221 eV

Our DFT code, spin-polarised r²SCAN+U with U in eV of V 3.7, polymorph S1339 (state S1340), seeded moments: last state (some lines and columns)
Crystal: 30 atoms, lattice volume = 740.732 Å³
Starting moments: Σ|m| = 17.69 μB on 6 of 30 sites
SCF iter   1: dr2=1.08e2  M=18.000 μB ∫|m|=21.903 μB
SCF iter   2: dr2=9.53e0  M=18.000 μB ∫|m|=19.432 μB
SCF iter   8: dr2=1.61e-3  M=18.000 μB ∫|m|=18.651 μB
SCF iter  14: F=-69610.771228 eV  dr2=1.70e-6  M=18.000 μB ∫|m|=18.604 μB
SCF converged after 14 iterations
Magnetization: 18.0000 μB (142.0000 up, 124.0000 down)
Absolute magnetization: 18.5732 μB (∫|ρ↑−ρ↓|, with the PAW one-centre terms)
E sigma→0 (E₀):  -69610.771228 eV
